# The study of self-trapping for F1: TbPrHf2F14

Its other runs
| Program | Run | Functional | Cutoff or basis | Atoms | k-mesh | Energy (eV) | Levels round the gap (eV) |
| --- | --- | --- | --- | --- | --- | --- | --- |
| VASP | supercell | pbesol | 300 eV | 72 | one point | −519.14663 | −2.517 −2.513 4.725 4.782 |
| VASP | supercell | r2scan+rvv10 | 420 eV | 72 | one point | −1067.17988 | −3.236 −3.229 4.765 4.825 |
| VASP | supercell distorted for a carrier | pbesol | 300 eV | 72 | one point | −518.09959 | −2.356 −2.307 2.902 3.307 |
| VASP | supercell distorted for a carrier | pbesol | 300 eV | 72 | one point | −518.25150 | −2.348 −2.329 3.187 3.317 |
| VASP | supercell distorted for a carrier | r2scan+rvv10 | 420 eV | 72 | one point | −1066.01424 | −3.085 −3.055 2.763 3.211 |
| VASP | supercell distorted for a carrier | r2scan+rvv10 | 420 eV | 72 | one point | −1066.22034 | −3.107 −3.075 3.104 3.260 |
| VASP | supercell | pbesol | 300 eV | 72 | one point | −519.14358 | −2.511 −2.501 4.726 4.784 |
| VASP | supercell | pbesol | 300 eV | 72 | one point | −519.14639 | −2.508 −2.504 4.726 4.783 |
| VASP | supercell distorted for a carrier | pbesol | 300 eV | 72 | one point | −518.62170 | −2.376 −2.362 3.928 3.963 |
| VASP | supercell distorted for a carrier | pbesol | 300 eV | 72 | one point | −518.64230 | −2.372 −2.361 3.967 4.002 |
| VASP | supercell distorted for a carrier | pbesol | 300 eV | 72 | one point | −518.62078 | −2.411 −2.384 3.939 3.956 |
| VASP | supercell distorted for a carrier | pbesol | 300 eV | 72 | one point | −518.59661 | −2.395 −2.382 3.896 3.934 |
| VASP | supercell distorted for a carrier | pbesol | 300 eV | 72 | one point | −518.63737 | −2.377 −2.366 3.955 3.986 |
| VASP | supercell distorted for a carrier | pbesol | 300 eV | 72 | one point | −518.64683 | −2.436 −2.409 3.956 3.974 |
| VASP | supercell distorted for a carrier | r2scan+rvv10 | 420 eV | 72 | one point | −1066.65554 | −3.111 −3.096 3.936 3.986 |
